# A search under pressure: KGdAl8O14

DFT here is VASP in r²SCAN+rVV10.

S16 at 15 GPa, as DFT relaxed it:
Cm; a 5.300, b 15.262, c 5.964, α 90.0, β 116.1, γ 90.0
K 2a 0.362 0.000 0.732
Gd 2a 0.663 0.000 0.292
Al 4b 0.491 0.186 0.999
Al 4b 0.492 0.250 0.497
Al 4b 0.866 0.114 0.746
Al 4b 0.127 0.114 0.264
O 4b 0.622 0.259 0.256
O 4b 0.363 0.257 0.741
O 4b 0.497 0.129 0.494
O 4b 0.985 0.130 0.496
O 4b 0.752 0.116 0.005
O 4b 0.238 0.115 0.005
O 2a 0.842 0.000 0.694
O 2a 0.111 0.000 0.280
K has 11 O at 2.42–2.73 Å; Gd has 4 O at 2.15–2.55 Å; Al has 4 or 6 O at 1.73–1.96 Å.

VASP's OSZICAR for S16 at 15 GPa, and the stress from its OUTCAR, to which the script adds a correction for the finite basis (the Pulay stress):
       N       E                     dE             d eps       ncg     rms          rms(c)
DAV:   1     0.234869317637E+04    0.23487E+04   -0.63664E+04 14204   0.195E+03
DAV:   2     0.143184949515E+03   -0.22055E+04   -0.20163E+04 18760   0.891E+02
DAV:   3    -0.283149033247E+03   -0.42633E+03   -0.40167E+03 20166   0.339E+02
DAV:   4    -0.317367561807E+03   -0.34219E+02   -0.33602E+02 21944   0.105E+02
DAV:   5    -0.319018539496E+03   -0.16510E+01   -0.16391E+01 23496   0.274E+01
DAV:   6    -0.319105777901E+03   -0.87238E-01   -0.87052E-01 25744   0.532E+00    0.641E+01
DAV:   7    -0.266011284718E+03    0.53094E+02   -0.20438E+01 21944   0.254E+01    0.424E+01
DAV:   8    -0.261573743820E+03    0.44375E+01   -0.14677E+01 24224   0.283E+01    0.412E+01
DAV:   9    -0.261201961691E+03    0.37178E+00   -0.30531E+00 24368   0.130E+01    0.580E+01
DAV:  10    -0.261039836094E+03    0.16213E+00   -0.81897E-01 25144   0.116E+01    0.950E+01
DAV:  11    -0.261000317141E+03    0.39519E-01   -0.24147E+00 21272   0.787E+00    0.186E+01
DAV:  12    -0.260979864706E+03    0.20452E-01   -0.33575E-01 22552   0.894E+00    0.102E+01
DAV:  13    -0.260994560272E+03   -0.14696E-01   -0.13677E-01 23288   0.371E+00    0.200E+01
DAV:  14    -0.260994350843E+03    0.20943E-03   -0.17889E-02 24432   0.141E+00    0.144E+01
DAV:  15    -0.260994545119E+03   -0.19428E-03   -0.26749E-03 26400   0.388E-01    0.115E+01
DAV:  16    -0.260995051816E+03   -0.50670E-03   -0.74122E-04 24856   0.357E-01    0.833E+00
DAV:  17    -0.260995595908E+03   -0.54409E-03   -0.46565E-03 22664   0.984E-01    0.133E+00
DAV:  18    -0.260995730488E+03   -0.13458E-03   -0.16879E-03 23952   0.315E-01    0.185E+00
DAV:  19    -0.260995735769E+03   -0.52810E-05   -0.11787E-04 24112   0.809E-02    0.126E+00
DAV:  20    -0.260995738759E+03   -0.29907E-05   -0.20531E-05 17296   0.932E-02
   1 F= -.26099574E+03 E0= -.26099574E+03  d E =-.274579E-20  mag=     7.0000
  in kB     146.94075   147.27442   146.76487    -0.00000    -0.00000    -0.03312
  external pressure =      146.99 kB  Pullay stress =        0.00 kB

P1 at 15 GPa, as DFT relaxed it:
Fmm2; a 5.291, b 15.269, c 10.709, α 90.0, β 90.0, γ 90.0
K 4a 0.500 0.000 0.866
Gd 4a 0.000 0.000 0.646
Al 8c 0.000 0.314 0.999
Al 8b 0.750 0.250 0.748
Al 8c 0.000 0.386 0.632
Al 8c 0.500 0.386 0.873
O 8c 0.000 0.243 0.871
O 8c 0.500 0.241 0.628
O 16e 0.743 0.370 0.747
O 16e 0.757 0.385 0.502
O 4a 0.500 0.000 0.640
O 4a 0.000 0.000 0.847
K has 11 O at 2.42–2.72 Å; Gd has 5 O at 2.15–2.60 Å; Al has 4 or 6 O at 1.74–1.96 Å.

VASP's OSZICAR for P1 at 15 GPa, and the stress from its OUTCAR, to which the script adds a correction for the finite basis (the Pulay stress):
       N       E                     dE             d eps       ncg     rms          rms(c)
DAV:   1     0.233565160303E+04    0.23357E+04   -0.63264E+04  9562   0.192E+03
DAV:   2     0.138165081892E+03   -0.21975E+04   -0.20059E+04 12584   0.881E+02
DAV:   3    -0.282969632920E+03   -0.42113E+03   -0.39620E+03 13456   0.335E+02
DAV:   4    -0.317278401097E+03   -0.34309E+02   -0.33653E+02 14784   0.105E+02
DAV:   5    -0.318992577656E+03   -0.17142E+01   -0.17022E+01 15960   0.275E+01
DAV:   6    -0.319075501353E+03   -0.82924E-01   -0.82743E-01 17192   0.509E+00    0.632E+01
DAV:   7    -0.266012392978E+03    0.53063E+02   -0.20242E+01 14856   0.250E+01    0.412E+01
DAV:   8    -0.261512210839E+03    0.45002E+01   -0.14783E+01 16352   0.282E+01    0.415E+01
DAV:   9    -0.261307609764E+03    0.20460E+00   -0.24128E+00 16336   0.106E+01    0.591E+01
DAV:  10    -0.260978234312E+03    0.32938E+00   -0.13046E+00 16808   0.138E+01    0.883E+01
DAV:  11    -0.260918306831E+03    0.59927E-01   -0.11556E+00 14320   0.523E+00    0.284E+01
DAV:  12    -0.260934658483E+03   -0.16352E-01   -0.33395E-01 14704   0.989E+00    0.251E+01
DAV:  13    -0.260969335777E+03   -0.34677E-01   -0.20211E-01 15144   0.493E+00    0.410E+01
DAV:  14    -0.260967852930E+03    0.14828E-02   -0.34023E-02 16040   0.147E+00    0.362E+01
DAV:  15    -0.260967195890E+03    0.65704E-03   -0.33864E-03 18072   0.353E-01    0.333E+01
DAV:  16    -0.260966334170E+03    0.86172E-03   -0.68622E-04 16728   0.317E-01    0.306E+01
DAV:  17    -0.260963602948E+03    0.27312E-02   -0.36612E-02 15648   0.364E+00    0.651E+00
DAV:  18    -0.260964131090E+03   -0.52814E-03   -0.12341E-02 15040   0.799E-01    0.733E+00
DAV:  19    -0.260963810370E+03    0.32072E-03   -0.15241E-03 16808   0.663E-01    0.310E+00
DAV:  20    -0.260963908655E+03   -0.98285E-04   -0.58378E-04 15976   0.258E-01    0.788E-01
DAV:  21    -0.260964007248E+03   -0.98593E-04   -0.26680E-04 16808   0.248E-01    0.192E+00
DAV:  22    -0.260964007198E+03    0.50182E-07   -0.12656E-04 13200   0.791E-02    0.206E+00
DAV:  23    -0.260963965933E+03    0.41265E-04   -0.68049E-05 13880   0.156E-01    0.770E-01
DAV:  24    -0.260963956190E+03    0.97422E-05   -0.41875E-05 13304   0.849E-02    0.207E-01
DAV:  25    -0.260963955255E+03    0.93573E-06   -0.13956E-05  7120   0.278E-02
   1 F= -.26096396E+03 E0= -.26096396E+03  d E =-.154116E-40  mag=     7.0000
  in kB     146.62886   147.03825   146.59247     0.00000     0.00000     0.00000
  external pressure =      146.75 kB  Pullay stress =        0.00 kB

S209 at 15 GPa, as DFT relaxed it:
P21; a 8.667, b 5.013, c 10.313, α 90.0, β 107.3, γ 90.0
K 2a 0.500 0.488 0.105
Gd 2a 0.500 0.982 0.380
Al 2a 0.115 0.923 0.830
Al 2a 0.884 0.922 0.021
Al 2a 0.725 0.993 0.702
Al 2a 0.280 0.999 0.084
Al 2a 0.883 0.421 0.672
Al 2a 0.280 0.501 0.806
Al 2a 0.885 0.922 0.521
Al 2a 0.275 0.995 0.590
O 2a 0.500 0.007 0.629
O 2a 0.950 0.057 0.695
O 2a 0.041 0.060 0.968
O 2a 0.755 0.820 0.852
O 2a 0.744 0.329 0.768
O 2a 0.259 0.219 0.909
O 2a 0.260 0.718 0.970
O 2a 0.040 0.559 0.801
O 2a 0.728 0.213 0.524
O 2a 0.728 0.712 0.589
O 2a 0.501 0.000 0.160
O 2a 0.049 0.056 0.471
O 2a 0.748 0.830 0.355
O 2a 0.759 0.322 0.276
K has 10 O at 2.42–2.79 Å; Gd has 8 O at 2.27–2.63 Å; Al has 5 or 6 O at 1.73–2.09 Å.

VASP's OSZICAR for S209 at 15 GPa, and the stress from its OUTCAR, to which the script adds a correction for the finite basis (the Pulay stress):
       N       E                     dE             d eps       ncg     rms          rms(c)
DAV:   1     0.507383109678E+04    0.50738E+04   -0.12194E+05 11520   0.198E+03
DAV:   2     0.422278208644E+03   -0.46516E+04   -0.42928E+04 14536   0.919E+02
DAV:   3    -0.534946772428E+03   -0.95722E+03   -0.88092E+03 16568   0.360E+02
DAV:   4    -0.631779975791E+03   -0.96833E+02   -0.94700E+02 17912   0.122E+02
DAV:   5    -0.637051786803E+03   -0.52718E+01   -0.52175E+01 20024   0.340E+01
DAV:   6    -0.637310886258E+03   -0.25910E+00   -0.25784E+00 19360   0.707E+00    0.958E+01
DAV:   7    -0.530939615421E+03    0.10637E+03   -0.42692E+01 18424   0.266E+01    0.624E+01
DAV:   8    -0.522047968021E+03    0.88916E+01   -0.32028E+01 19552   0.288E+01    0.587E+01
DAV:   9    -0.521429477258E+03    0.61849E+00   -0.62533E+00 20224   0.141E+01    0.858E+01
DAV:  10    -0.521361715094E+03    0.67762E-01   -0.10322E+00 20448   0.820E+00    0.141E+02
DAV:  11    -0.520597524641E+03    0.76419E+00   -0.31697E+00 18496   0.945E+00    0.560E+01
DAV:  12    -0.520457419791E+03    0.14010E+00   -0.13667E+00 18544   0.123E+01    0.220E+01
DAV:  13    -0.520500534784E+03   -0.43115E-01   -0.61686E-01 18464   0.451E+00    0.303E+01
DAV:  14    -0.520493988784E+03    0.65460E-02   -0.70420E-02 20464   0.244E+00    0.174E+01
DAV:  15    -0.520491472918E+03    0.25159E-02   -0.39475E-02 19736   0.111E+00    0.936E+00
DAV:  16    -0.520490911943E+03    0.56098E-03   -0.12661E-02 21160   0.657E-01    0.185E+00
DAV:  17    -0.520489500614E+03    0.14113E-02   -0.42325E-03 18496   0.598E-01    0.103E+00
DAV:  18    -0.520489663234E+03   -0.16262E-03   -0.75322E-03 19880   0.363E-01    0.236E+00
DAV:  19    -0.520489718382E+03   -0.55148E-04   -0.15850E-03 19344   0.161E-01    0.158E+00
DAV:  20    -0.520489720638E+03   -0.22560E-05   -0.40454E-04 20664   0.157E-01    0.667E-01
DAV:  21    -0.520489713082E+03    0.75564E-05   -0.19440E-04 17792   0.938E-02    0.506E-01
DAV:  22    -0.520489717227E+03   -0.41449E-05   -0.58687E-05 12392   0.610E-02
   1 F= -.52048972E+03 E0= -.52048972E+03  d E =-.276759E-14  mag=    14.0000
  in kB     147.20535   146.83353   147.00783     0.00000     0.00000     0.04509
  external pressure =      147.02 kB  Pullay stress =        0.00 kB

GdAlO3 at 15 GPa, as DFT relaxed it:
Pnma; a 5.144, b 7.267, c 5.154, α 90.0, β 90.0, γ 90.0
Gd 4c 0.972 0.750 0.006
Al 4b 0.000 0.500 0.500
O 8d 0.279 0.464 0.722
O 4c 0.491 0.250 0.069
Gd has 8 O at 2.26–2.59 Å; Al has 6 O at 1.85 Å.

VASP's OSZICAR for GdAlO3 at 15 GPa, and the stress from its OUTCAR, to which the script adds a correction for the finite basis (the Pulay stress):
       N       E                     dE             d eps       ncg     rms          rms(c)
DAV:   1     0.278539147578E+04    0.27854E+04   -0.67539E+04 10184   0.243E+03
DAV:   2     0.553283841270E+03   -0.22321E+04   -0.18927E+04  9048   0.842E+02
DAV:   3    -0.234964501102E+03   -0.78825E+03   -0.66458E+03 12184   0.372E+02
DAV:   4    -0.370527171372E+03   -0.13556E+03   -0.13029E+03 12008   0.168E+02
DAV:   5    -0.377985643347E+03   -0.74585E+01   -0.73157E+01 14480   0.498E+01
DAV:   6    -0.378313623652E+03   -0.32798E+00   -0.32656E+00 15632   0.100E+01    0.127E+02
DAV:   7    -0.330272408191E+03    0.48041E+02   -0.49499E+01 14016   0.439E+01    0.810E+01
DAV:   8    -0.329773936521E+03    0.49847E+00   -0.14659E+01 15272   0.273E+01    0.105E+02
DAV:   9    -0.330264745426E+03   -0.49081E+00   -0.21480E+00 14484   0.125E+01    0.154E+02
DAV:  10    -0.329425987257E+03    0.83876E+00   -0.74676E+00 14208   0.363E+01    0.911E+01
DAV:  11    -0.329780907478E+03   -0.35492E+00   -0.31614E+00 12980   0.779E+00    0.981E+01
DAV:  12    -0.329803969942E+03   -0.23062E-01   -0.18769E-01 15704   0.221E+00    0.947E+01
DAV:  13    -0.329744420095E+03    0.59550E-01   -0.10577E-01 13508   0.466E+00    0.555E+01
DAV:  14    -0.329724800262E+03    0.19620E-01   -0.75930E-02 15904   0.221E+00    0.378E+01
DAV:  15    -0.329719552110E+03    0.52482E-02   -0.14789E-02 15852   0.113E+00    0.265E+01
DAV:  16    -0.329714488684E+03    0.50634E-02   -0.58550E-03 15416   0.105E+00    0.181E+01
DAV:  17    -0.329712537504E+03    0.19512E-02   -0.12202E-02 14128   0.189E+00    0.584E+00
DAV:  18    -0.329713456385E+03   -0.91888E-03   -0.71667E-03 12224   0.443E-01    0.398E+00
DAV:  19    -0.329713482933E+03   -0.26549E-04   -0.79845E-04 16336   0.305E-01    0.433E-01
DAV:  20    -0.329713490578E+03   -0.76445E-05   -0.25490E-04 13312   0.825E-02    0.966E-01
DAV:  21    -0.329713484367E+03    0.62111E-05   -0.62360E-05 11632   0.899E-02    0.555E-01
DAV:  22    -0.329713490305E+03   -0.59382E-05   -0.33856E-05  9048   0.316E-02
   1 F= -.32971349E+03 E0= -.32971349E+03  d E =-.189942E-41  mag=    28.0000
  in kB     143.46138   143.60971   143.27316     0.00000     0.00000    -0.00000
  external pressure =      143.45 kB  Pullay stress =        0.00 kB

Al2O3 at 15 GPa, as DFT relaxed it:
R-3c; a 4.671, b 4.671, c 12.728, α 90.0, β 90.0, γ 120.0
Al 12c 0.667 0.333 0.482
O 18e 0.693 0.000 0.250
Al has 6 O at 1.82–1.93 Å.

VASP's OSZICAR for Al2O3 at 15 GPa, and the stress from its OUTCAR, to which the script adds a correction for the finite basis (the Pulay stress):
       N       E                     dE             d eps       ncg     rms          rms(c)
DAV:   1    -0.949344191831E+02   -0.94934E+02   -0.14741E+00 13720   0.106E+01    0.215E+00
DAV:   2    -0.949168529431E+02    0.17566E-01   -0.92587E-02 17360   0.314E+00    0.219E+00
DAV:   3    -0.949149974062E+02    0.18555E-02   -0.16319E-02 17368   0.927E-01    0.121E+00
DAV:   4    -0.949156531911E+02   -0.65578E-03   -0.31106E-03 16728   0.731E-01    0.496E-01
DAV:   5    -0.949153147197E+02    0.33847E-03   -0.98680E-04 17104   0.244E-01    0.575E-02
DAV:   6    -0.949153087111E+02    0.60086E-05   -0.10983E-04 17368   0.936E-02    0.450E-02
DAV:   7    -0.949153044466E+02    0.42645E-05   -0.18258E-06 10064   0.186E-02    0.431E-03
DAV:   8    -0.949153039329E+02    0.51363E-06   -0.65935E-07  8192   0.833E-03
   1 F= -.94915304E+02 E0= -.94915304E+02  d E =-.134537E-14
  in kB     147.60278   147.60278   147.34041    -0.00000     0.00000     0.00000
  external pressure =      147.52 kB  Pullay stress =        0.00 kB

KAlO2 at 15 GPa, as DFT relaxed it:
P63/mmc; a 2.838, b 2.838, c 11.551, α 90.0, β 90.0, γ 120.0
K 2d 0.333 0.667 0.750
Al 2a 0.000 0.000 0.500
O 4f 0.333 0.667 0.085
K has 6 O at 2.52 Å; Al has 6 O at 1.91 Å.

VASP's OSZICAR for KAlO2 at 15 GPa, and the stress from its OUTCAR, to which the script adds a correction for the finite basis (the Pulay stress):
       N       E                     dE             d eps       ncg     rms          rms(c)
DAV:   1    -0.738582178370E+02   -0.73858E+02   -0.11443E+00  3136   0.720E+00    0.305E+00
DAV:   2    -0.738431821680E+02    0.15036E-01   -0.90335E-02  3952   0.258E+00    0.211E+00
DAV:   3    -0.738437720674E+02   -0.58990E-03   -0.92889E-03  3712   0.559E-01    0.900E-01
DAV:   4    -0.738441095777E+02   -0.33751E-03   -0.12900E-03  3808   0.337E-01    0.110E-01
DAV:   5    -0.738441478265E+02   -0.38249E-04   -0.54036E-05  3376   0.541E-02    0.388E-02
DAV:   6    -0.738441506796E+02   -0.28532E-05   -0.66135E-06  3360   0.155E-02    0.821E-03
DAV:   7    -0.738441508686E+02   -0.18900E-06   -0.11817E-06  2064   0.111E-02
   1 F= -.73844151E+02 E0= -.73844151E+02  d E =-.134564E-17
  in kB     148.24231   148.24231   148.34326    -0.00000    -0.00000     0.00000
  external pressure =      148.28 kB  Pullay stress =        0.00 kB
